# A search for the easiest sulfiding for S44: KSe5Br3N4O3

Its self-consistent runs, the preliminary ones and those for corrections included. Energies and band edges depend on the cutoff and k-points, and different programs and functionals share no zero
| Program | Functional | Cutoff (eV) | Cell | Å³/atom | k-points | Energy (eV) | Pressure (GPa) | Largest force (eV/Å) |
| --- | --- | --- | --- | --- | --- | --- | --- | --- |
| VASP | r2scan+rvv10 (spin) | 500 | N4 | 22.291 | 15 | −36.05273 |  | 0.8849 |
| VASP | r2scan+rvv10 | 600 | N4 | 20.298 | 9 | −36.10098 | 0.019 | 0.0264 |
| VASP | r2scan+rvv10 | 600 | N4 | 20.020 | 9 | −36.10134 | 0.048 | 0.0305 |
| VASP | r2scan+rvv10 | 600 | N4 | 20.020 | 39 | −36.10165 | −0.016 | 0.0299 |
| VASP | r2scan+rvv10 (spin) | 500 | Se8O16 | 15.414 | 7 | −223.52324 |  | 0.1769 |
| VASP | r2scan+rvv10 | 600 | Se8O16 | 14.462 | 5 | −223.63395 | 0.028 | 0.0123 |
| VASP | r2scan+rvv10 | 600 | Se8O16 | 14.462 | 12 | −223.63981 | 0.015 | 0.0177 |
| VASP | r2scan+rvv10 (spin) | 500 | K2Se1Br6 | 32.068 | 3 | −117.97140 |  | 0.0354 |
| VASP | r2scan+rvv10 | 600 | K2Se1Br6 | 30.701 | 3 | −118.00262 | 0.041 | 0.0062 |
| VASP | r2scan+rvv10 | 600 | K2Se1Br6 | 30.701 | 8 | −117.99000 | 0.078 | 0.0184 |
| VASP | r2scan+rvv10 | 600 | S1H2 | 650.000 | 1 | −14.82476 | −0.001 | 0.0001 |
| VASP | r2scan+rvv10 | 600 | O1H2 | 650.000 | 1 | −15.06425 | −0.002 | 0.0013 |
| VASP | r2scan+rvv10 | 600 | O1H2 | 650.000 | 1 | −15.06426 | −0.002 | 0.0012 |
| VASP | r2scan+rvv10 (spin) | 500 | Se8Br32 | 36.226 | 3 | −536.85708 |  | 0.2259 |
| VASP | r2scan+rvv10 | 600 | Se8Br32 | 30.928 | 2 | −537.73952 | −0.013 | 0.0207 |
| VASP | r2scan+rvv10 | 600 | Se8Br32 | 30.928 | 8 | −537.76558 | −0.007 | 0.0196 |
| VASP | r2scan+rvv10 (spin) | 500 | K4S4O14 | 15.152 | 8 | −185.14159 |  | 0.1333 |
| VASP | r2scan+rvv10 | 600 | K4S4O14 | 14.327 | 8 | −185.34632 | −0.038 | 0.0031 |
| VASP | r2scan+rvv10 | 600 | K4S4O14 | 14.327 | 23 | −185.34680 | −0.056 | 0.0028 |
